# A search under pressure: K2NaCa6Ta6Tl2CuO24

DFT here is VASP in r²SCAN+rVV10.

S426 at 5 GPa, as DFT relaxed it:
P3; a 9.578, b 9.578, c 6.657, α 90.0, β 90.0, γ 120.0
K 1c 0.667 0.333 0.173
K 1a 0.000 0.000 0.915
Na 1a 0.000 0.000 0.434
Ca 3d 0.972 0.335 0.913
Ca 3d 0.005 0.692 0.166
Ta 3d 0.692 0.671 0.408
Ta 3d 0.681 0.023 0.669
Tl 1b 0.333 0.667 0.400
Tl 1b 0.333 0.667 0.891
Cu 1c 0.667 0.333 0.705
O 3d 0.744 0.195 0.432
O 3d 0.028 0.470 0.211
O 3d 0.836 0.529 0.887
O 3d 0.648 0.867 0.869
O 3d 0.455 0.968 0.621
O 3d 0.138 0.802 0.458
O 3d 0.834 0.792 0.193
O 3d 0.919 0.144 0.654
K has 6 or 9 O at 2.50–2.96 Å; Na has 9 O at 2.39–2.81 Å; Ca has 6 O at 2.26–2.46 Å; Ta has 6 O at 1.91–2.14 Å; Tl has 6 or 9 O at 2.65–3.09 Å; Cu has 3 O at 2.14 Å.

VASP's OSZICAR for S426 at 5 GPa, and the stress from its OUTCAR, to which the script adds a correction for the finite basis (the Pulay stress):
       N       E                     dE             d eps       ncg     rms          rms(c)
DAV:   1    -0.769301067515E+03   -0.76930E+03   -0.11985E+01  6600   0.177E+01    0.913E+01
DAV:   2    -0.769266034220E+03    0.35033E-01   -0.16382E+00  7504   0.802E+00    0.635E+01
DAV:   3    -0.769761831577E+03   -0.49580E+00   -0.39223E+00  7744   0.902E+00    0.131E+01
DAV:   4    -0.769220399935E+03    0.54143E+00   -0.15823E+00  6952   0.125E+01    0.337E+00
DAV:   5    -0.769249232915E+03   -0.28833E-01   -0.69111E-01  8256   0.213E+00    0.177E+00
DAV:   6    -0.769240753844E+03    0.84791E-02   -0.12873E-01  7664   0.140E+00    0.107E+00
DAV:   7    -0.769241954776E+03   -0.12009E-02   -0.13844E-02  7968   0.334E-01    0.473E-01
DAV:   8    -0.769241952634E+03    0.21414E-05   -0.92435E-04  7696   0.116E-01    0.160E-01
DAV:   9    -0.769241954993E+03   -0.23581E-05   -0.11340E-04  5896   0.432E-02
   1 F= -.76924195E+03 E0= -.76924195E+03  d E =-.521043E-23
  in kB      47.70903    47.70903    45.92597     0.00013    -0.00000    -0.00000
  external pressure =       47.11 kB  Pullay stress =        0.00 kB

S98 at 5 GPa, as DFT relaxed it:
P1; a 6.638, b 9.654, c 9.702, α 119.5, β 90.2, γ 90.1
K 0.161 0.335 0.662
K 0.929 0.017 0.014
Na 0.174 0.311 0.983
Ca 0.665 0.338 0.659
Ca 0.425 0.000 0.996
Ca 0.917 0.651 0.987
Ca 0.166 0.678 0.682
Ca 0.916 0.023 0.668
Ca 0.167 0.011 0.322
Ta 0.408 0.019 0.685
Ta 0.674 0.670 0.692
Ta 0.679 0.017 0.337
Ta 0.435 0.306 0.327
Ta 0.410 0.669 0.985
Ta 0.674 0.312 0.972
Tl 0.284 0.652 0.319
Tl 0.763 0.646 0.339
Cu 0.022 0.389 0.296
O 0.439 0.552 0.751
O 0.447 0.250 0.792
O 0.448 0.194 0.453
O 0.210 0.556 0.023
O 0.875 0.292 0.823
O 0.884 0.551 0.724
O 0.206 0.979 0.533
O 0.217 0.452 0.451
O 0.881 0.158 0.469
O 0.875 0.780 0.645
O 0.880 0.867 0.223
O 0.877 0.339 0.120
O 0.622 0.480 0.480
O 0.622 0.973 0.517
O 0.625 0.533 0.009
O 0.470 0.348 0.147
O 0.455 0.852 0.201
O 0.458 0.801 0.661
O 0.203 0.040 0.832
O 0.648 0.790 0.925
O 0.647 0.078 0.863
O 0.202 0.793 0.954
O 0.642 0.125 0.212
O 0.224 0.158 0.205
K has 8 or 9 O at 2.55–3.10 Å; Na has 6 O at 2.22–2.46 Å; Ca has 6 or 7 O at 2.22–2.70 Å; Ta has 6 O at 1.87–2.20 Å; Tl has 5 or 7 O at 2.59–3.20 Å; Cu has 2 O at 1.81–1.84 Å.

VASP's OSZICAR for S98 at 5 GPa, and the stress from its OUTCAR, to which the script adds a correction for the finite basis (the Pulay stress):
       N       E                     dE             d eps       ncg     rms          rms(c)
DAV:   1    -0.772420171509E+03   -0.77242E+03   -0.28359E+01 11176   0.323E+01    0.884E+01
DAV:   2    -0.770093601040E+03    0.23266E+01   -0.20654E+01 11560   0.419E+01    0.586E+01
DAV:   3    -0.771846032962E+03   -0.17524E+01   -0.24567E+01 10856   0.223E+01    0.348E+01
DAV:   4    -0.769436575615E+03    0.24095E+01   -0.64140E+00 10544   0.308E+01    0.609E+00
DAV:   5    -0.769654412999E+03   -0.21784E+00   -0.24826E+00 14600   0.459E+00    0.875E+00
DAV:   6    -0.769616761018E+03    0.37652E-01   -0.45172E-01 11168   0.333E+00    0.322E+00
DAV:   7    -0.769623710289E+03   -0.69493E-02   -0.65761E-02 13664   0.766E-01    0.154E+00
DAV:   8    -0.769619615258E+03    0.40950E-02   -0.18168E-02 12080   0.915E-01    0.214E+00
DAV:   9    -0.769621138556E+03   -0.15233E-02   -0.62468E-03 13640   0.431E-01    0.494E-01
DAV:  10    -0.769619769436E+03    0.13691E-02   -0.44568E-03 12592   0.349E-01    0.881E-01
DAV:  11    -0.769619656320E+03    0.11312E-03   -0.10483E-03 12064   0.107E-01    0.208E-01
DAV:  12    -0.769619574271E+03    0.82049E-04   -0.16097E-04  8664   0.741E-02    0.236E-01
DAV:  13    -0.769619549203E+03    0.25068E-04   -0.15827E-04  9000   0.487E-02    0.769E-02
DAV:  14    -0.769619548105E+03    0.10984E-05   -0.34839E-05  7704   0.271E-02
   1 F= -.76961955E+03 E0= -.76961955E+03  d E =-.251452E-33
  in kB      46.62330    47.59701    47.56017     0.17783     0.10254    -0.09265
  external pressure =       47.26 kB  Pullay stress =        0.00 kB

S447 at 5 GPa, as DFT relaxed it:
P1; a 6.655, b 9.576, c 9.602, α 60.2, β 89.8, γ 89.9
K 0.833 0.997 0.000
K 0.079 0.327 0.341
Na 0.088 0.007 0.688
Ca 0.566 0.333 0.335
Ca 0.091 0.306 0.000
Ca 0.835 0.330 0.651
Ca 0.835 0.017 0.341
Ca 0.088 0.686 0.316
Ca 0.836 0.648 0.018
Ta 0.590 0.019 0.670
Ta 0.329 0.012 0.313
Ta 0.329 0.677 0.016
Ta 0.590 0.664 0.315
Ta 0.592 0.310 0.024
Ta 0.328 0.306 0.679
Tl 0.595 0.663 0.671
Tl 0.102 0.682 0.672
Cu 0.294 0.997 0.998
O 0.568 0.077 0.138
O 0.564 0.131 0.792
O 0.564 0.785 0.081
O 0.794 0.360 0.867
O 0.116 0.169 0.811
O 0.115 0.029 0.169
O 0.792 0.864 0.773
O 0.791 0.773 0.364
O 0.114 0.794 0.045
O 0.131 0.982 0.465
O 0.131 0.551 0.985
O 0.130 0.461 0.557
O 0.377 0.786 0.368
O 0.376 0.842 0.792
O 0.383 0.366 0.849
O 0.545 0.469 0.532
O 0.544 0.526 0.008
O 0.541 0.997 0.472
O 0.789 0.174 0.537
O 0.349 0.251 0.195
O 0.353 0.195 0.555
O 0.802 0.287 0.173
O 0.352 0.552 0.257
O 0.801 0.539 0.290
K has 6 or 9 O at 2.52–3.02 Å; Na has 6 O at 2.28–2.52 Å; Ca has 6 or 7 O at 2.24–2.74 Å; Ta has 6 O at 1.88–2.17 Å; Tl has 4 or 9 O at 2.56–2.96 Å; Cu has 5 O at 2.10–2.52 Å.

VASP's OSZICAR for S447 at 5 GPa, and the stress from its OUTCAR, to which the script adds a correction for the finite basis (the Pulay stress):
       N       E                     dE             d eps       ncg     rms          rms(c)
DAV:   1    -0.769303379774E+03   -0.76930E+03   -0.12489E+01 11160   0.184E+01    0.921E+01
DAV:   2    -0.769222819437E+03    0.80560E-01   -0.25605E+00 12384   0.106E+01    0.611E+01
DAV:   3    -0.770048879298E+03   -0.82606E+00   -0.67771E+00 12760   0.111E+01    0.113E+01
DAV:   4    -0.769177197962E+03    0.87168E+00   -0.21688E+00 11664   0.178E+01    0.217E+00
DAV:   5    -0.769161702999E+03    0.15495E-01   -0.92345E-01 13632   0.297E+00    0.231E+00
DAV:   6    -0.769175202939E+03   -0.13500E-01   -0.21302E-01 13000   0.165E+00    0.707E-01
DAV:   7    -0.769175755657E+03   -0.55272E-03   -0.73258E-02 12432   0.832E-01    0.571E-01
DAV:   8    -0.769176265826E+03   -0.51017E-03   -0.10473E-02 14136   0.323E-01    0.550E-01
DAV:   9    -0.769176285556E+03   -0.19730E-04   -0.80383E-04 11400   0.942E-02    0.117E-01
DAV:  10    -0.769176289256E+03   -0.37004E-05   -0.73780E-05  8944   0.420E-02
   1 F= -.76917629E+03 E0= -.76917629E+03  d E =-.374233E-83
  in kB      46.37916    47.92357    47.87261    -0.02244     0.06648    -0.01354
  external pressure =       47.39 kB  Pullay stress =        0.00 kB

Cu at 5 GPa, as DFT relaxed it:
Fm-3m; a 3.525, b 3.525, c 3.525, α 90.0, β 90.0, γ 90.0
Cu 4a 0.000 0.000 0.000
Cu has 12 neighbours at 2.49 Å.

VASP's OSZICAR for Cu at 5 GPa, and the stress from its OUTCAR, to which the script adds a correction for the finite basis (the Pulay stress):
       N       E                     dE             d eps       ncg     rms          rms(c)
DAV:   1    -0.106142065572E+02   -0.10614E+02   -0.62123E-01  6008   0.832E+00    0.309E+00
DAV:   2    -0.105626662977E+02    0.51540E-01   -0.90402E-01  7300   0.104E+01    0.150E+00
DAV:   3    -0.105411926538E+02    0.21474E-01   -0.14431E-01  7244   0.390E+00    0.904E-02
DAV:   4    -0.105416346983E+02   -0.44204E-03   -0.14207E-03  7144   0.237E-01    0.389E-02
DAV:   5    -0.105416456773E+02   -0.10979E-04   -0.19030E-05  6572   0.539E-02    0.213E-02
DAV:   6    -0.105416398097E+02    0.58677E-05   -0.31759E-05  7156   0.484E-02    0.132E-03
DAV:   7    -0.105416400528E+02   -0.24318E-06   -0.40990E-07  6704   0.533E-03
   1 F= -.10541640E+02 E0= -.10540885E+02  d E =-.151018E-02
  in kB      37.85256    37.85256    37.85256     0.00000    -0.00000     0.00000
  external pressure =       37.85 kB  Pullay stress =        0.00 kB

Tl2O at 5 GPa, as DFT relaxed it:
Fd-3m (origin choice 1); a 9.865, b 9.865, c 9.865, α 90.0, β 90.0, γ 90.0
Tl 32e 0.128 0.128 0.372
O 16d 0.375 0.625 0.375
Tl has 3 O at 2.49 Å.

VASP's OSZICAR for Tl2O at 5 GPa, and the stress from its OUTCAR, to which the script adds a correction for the finite basis (the Pulay stress):
       N       E                     dE             d eps       ncg     rms          rms(c)
DAV:   1    -0.451603622056E+03   -0.45160E+03   -0.22594E+00  4528   0.155E+01    0.122E+00
DAV:   2    -0.451587625412E+03    0.15997E-01   -0.28240E-01  4840   0.473E+00    0.667E-01
DAV:   3    -0.451587130017E+03    0.49539E-03   -0.19391E-02  4760   0.161E+00    0.378E-01
DAV:   4    -0.451587873791E+03   -0.74377E-03   -0.60382E-03  4792   0.679E-01    0.137E-01
DAV:   5    -0.451588137580E+03   -0.26379E-03   -0.81256E-04  4656   0.305E-01    0.422E-02
DAV:   6    -0.451588149766E+03   -0.12186E-04   -0.79962E-05  4736   0.110E-01    0.111E-02
DAV:   7    -0.451588156386E+03   -0.66199E-05   -0.10640E-05  3040   0.286E-02    0.725E-03
DAV:   8    -0.451588161589E+03   -0.52030E-05   -0.33439E-06  2080   0.200E-02    0.113E-03
DAV:   9    -0.451588161631E+03   -0.42073E-07   -0.15650E-06  2024   0.168E-02
   1 F= -.45158816E+03 E0= -.45158763E+03  d E =-.106545E-02
  in kB      48.20951    48.20951    48.20951    -0.00000    -0.00000    -0.00000
  external pressure =       48.21 kB  Pullay stress =        0.00 kB

CuO at 5 GPa, as DFT relaxed it:
C2/c; a 4.252, b 3.756, c 5.150, α 90.0, β 90.6, γ 90.0
Cu 4c 0.250 0.250 0.000
O 4e 0.500 0.996 0.250
Cu has 4 O at 1.92 Å.

VASP's OSZICAR for CuO at 5 GPa, and the stress from its OUTCAR, to which the script adds a correction for the finite basis (the Pulay stress):
       N       E                     dE             d eps       ncg     rms          rms(c)
DAV:   1     0.428096516020E+03    0.42810E+03   -0.19551E+04 33256   0.152E+03
DAV:   2    -0.104197359099E+02   -0.43852E+03   -0.39082E+03 36680   0.564E+02
DAV:   3    -0.507038989260E+02   -0.40284E+02   -0.38579E+02 43052   0.197E+02
DAV:   4    -0.518934632872E+02   -0.11896E+01   -0.11850E+01 43432   0.427E+01
DAV:   5    -0.519416965875E+02   -0.48233E-01   -0.48226E-01 45674   0.817E+00
DAV:   6    -0.519430520275E+02   -0.13554E-02   -0.13554E-02 45760   0.112E+00    0.227E+01
DAV:   7    -0.359752742027E+02    0.15968E+02   -0.16605E+01 43280   0.755E+01    0.257E+01
DAV:   8    -0.358472973360E+02    0.12798E+00   -0.19988E+00 49182   0.146E+01    0.192E+01
DAV:   9    -0.357057010504E+02    0.14160E+00   -0.68294E-01 48874   0.113E+01    0.831E+00
DAV:  10    -0.357372061583E+02   -0.31505E-01   -0.22764E-01 61104   0.749E+00    0.238E+00
DAV:  11    -0.357141335710E+02    0.23073E-01   -0.40023E-02 50090   0.330E+00    0.122E+00
DAV:  12    -0.357025121205E+02    0.11621E-01   -0.32296E-02 60238   0.311E+00    0.383E-01
DAV:  13    -0.357031742879E+02   -0.66217E-03   -0.55920E-03 39114   0.981E-01    0.211E-01
DAV:  14    -0.357034009592E+02   -0.22667E-03   -0.36887E-04 54380   0.345E-01    0.943E-02
DAV:  15    -0.357034596741E+02   -0.58715E-04   -0.12234E-04 40102   0.108E-01    0.554E-02
DAV:  16    -0.357034720134E+02   -0.12339E-04   -0.17103E-05 43438   0.130E-01    0.149E-02
DAV:  17    -0.357034748058E+02   -0.27924E-05   -0.48223E-06 37344   0.331E-02    0.653E-03
DAV:  18    -0.357034761920E+02   -0.13862E-05   -0.94759E-07 22398   0.123E-02    0.363E-03
DAV:  19    -0.357034756761E+02    0.51586E-06   -0.33676E-07 20520   0.822E-03
   1 F= -.35703476E+02 E0= -.35701760E+02  d E =-.343057E-02  mag=     1.8642
  in kB      39.08227    39.33235    38.81111     0.00000    -0.00000     0.44628
  external pressure =       39.08 kB  Pullay stress =        0.00 kB

Ca4Ta2O9 at 5 GPa, as DFT relaxed it:
P21/c; a 9.672, b 5.439, c 16.793, α 90.0, β 123.9, γ 90.0
Ca 2d 0.500 0.500 0.000
Ca 2a 0.000 0.500 0.500
Ca 4e 0.214 0.496 0.728
Ca 4e 0.456 0.979 0.104
Ca 4e 0.874 0.021 0.568
Ta 4e 0.673 0.992 0.336
Ta 4e 0.167 0.012 0.835
O 4e 0.724 0.095 0.236
O 4e 0.880 0.822 0.400
O 4e 0.303 0.300 0.870
O 4e 0.331 0.832 0.948
O 4e 0.763 0.292 0.406
O 4e 0.945 0.623 0.607
O 4e 0.379 0.380 0.075
O 4e 0.547 0.696 0.250
O 4e 0.980 0.205 0.716
Ca has 5 to 7 O at 2.22–2.68 Å; Ta has 6 O at 1.90–2.10 Å.

VASP's OSZICAR for Ca4Ta2O9 at 5 GPa, and the stress from its OUTCAR, to which the script adds a correction for the finite basis (the Pulay stress):
       N       E                     dE             d eps       ncg     rms          rms(c)
DAV:   1    -0.100484858440E+04   -0.10048E+04   -0.18532E+01  9765   0.139E+01    0.124E+02
DAV:   2    -0.100397526442E+04    0.87332E+00   -0.30129E+00 12042   0.954E+00    0.708E+01
DAV:   3    -0.100408681239E+04   -0.11155E+00   -0.12700E+00 13284   0.311E+00    0.111E+01
DAV:   4    -0.100403561869E+04    0.51194E-01   -0.80148E-01 12096   0.300E+00    0.120E+00
DAV:   5    -0.100401406400E+04    0.21555E-01   -0.11490E-01 12519   0.124E+00    0.596E-01
DAV:   6    -0.100401480985E+04   -0.74585E-03   -0.73385E-03 11898   0.325E-01    0.448E-01
DAV:   7    -0.100401474104E+04    0.68807E-04   -0.34162E-04 12015   0.819E-02    0.270E-01
DAV:   8    -0.100401471454E+04    0.26500E-04   -0.20888E-04 10818   0.537E-02    0.820E-02
DAV:   9    -0.100401470812E+04    0.64173E-05   -0.13728E-05  6264   0.282E-02
   1 F= -.10040147E+04 E0= -.10040147E+04  d E =-.906413E-15
  in kB      47.98921    47.96391    47.89918     0.00000     0.00000     0.04221
  external pressure =       47.95 kB  Pullay stress =        0.00 kB

KTaO3 at 5 GPa, as DFT relaxed it:
Pm-3m; a 3.953, b 3.953, c 3.953, α 90.0, β 90.0, γ 90.0
K 1a 0.000 0.000 0.000
Ta 1b 0.500 0.500 0.500
O 3c 0.500 0.000 0.500
K has 12 O at 2.80 Å; Ta has 6 O at 1.98 Å.

VASP's OSZICAR for KTaO3 at 5 GPa, and the stress from its OUTCAR, to which the script adds a correction for the finite basis (the Pulay stress):
       N       E                     dE             d eps       ncg     rms          rms(c)
DAV:   1    -0.911102812938E+02   -0.91110E+02   -0.13247E+00  1968   0.809E+00    0.417E+01
DAV:   2    -0.910949031564E+02    0.15378E-01   -0.70746E-02  3216   0.202E+00    0.275E+01
DAV:   3    -0.910976753810E+02   -0.27722E-02   -0.16760E-02  2624   0.110E+00    0.127E+00
DAV:   4    -0.910954731618E+02    0.22022E-02   -0.45434E-03  2832   0.525E-01    0.402E-01
DAV:   5    -0.910954444804E+02    0.28681E-04   -0.25825E-04  2736   0.915E-02    0.438E-01
DAV:   6    -0.910954466737E+02   -0.21933E-05   -0.63143E-06  3120   0.197E-02    0.358E-02
DAV:   7    -0.910954437771E+02    0.28966E-05   -0.25023E-07  1728   0.417E-03    0.221E-02
DAV:   8    -0.910954431942E+02    0.58290E-06   -0.95208E-08  1520   0.206E-03
   1 F= -.91095443E+02 E0= -.91095443E+02  d E =-.180846E-23
  in kB      47.46164    47.46164    47.46164    -0.00000     0.00000    -0.00000
  external pressure =       47.46 kB  Pullay stress =        0.00 kB

NaTaO3 at 5 GPa, as DFT relaxed it:
Pnma; a 5.458, b 7.654, c 5.355, α 90.0, β 90.0, γ 90.0
Na 4c 0.962 0.750 0.992
Ta 4b 0.000 0.500 0.500
O 8d 0.794 0.457 0.204
O 4c 0.520 0.750 0.083
Na has 8 O at 2.30–2.68 Å; Ta has 6 O at 1.97 Å.

VASP's OSZICAR for NaTaO3 at 5 GPa, and the stress from its OUTCAR, to which the script adds a correction for the finite basis (the Pulay stress):
       N       E                     dE             d eps       ncg     rms          rms(c)
DAV:   1    -0.344248957914E+03   -0.34425E+03   -0.52355E+00  4576   0.141E+01    0.828E+01
DAV:   2    -0.344023793491E+03    0.22516E+00   -0.56593E-01  5728   0.557E+00    0.496E+01
DAV:   3    -0.344028336482E+03   -0.45430E-02   -0.79328E-02  6096   0.211E+00    0.542E+00
DAV:   4    -0.344027489988E+03    0.84649E-03   -0.54536E-03  6192   0.431E-01    0.423E-01
DAV:   5    -0.344027037877E+03    0.45211E-03   -0.11555E-03  5720   0.240E-01    0.204E-01
DAV:   6    -0.344027032476E+03    0.54014E-05   -0.10762E-04  5040   0.680E-02    0.702E-02
DAV:   7    -0.344027016026E+03    0.16450E-04   -0.92435E-06  3000   0.258E-02    0.850E-03
DAV:   8    -0.344027009751E+03    0.62753E-05   -0.39613E-06  2712   0.112E-02    0.812E-03
DAV:   9    -0.344027007255E+03    0.24956E-05   -0.82466E-07  2656   0.828E-03
   1 F= -.34402701E+03 E0= -.34402701E+03  d E =-.220986E-27
  in kB      47.91622    47.75491    48.20959     0.00000     0.00000     0.00000
  external pressure =       47.96 kB  Pullay stress =        0.00 kB
